# Inelastic neutron scattering: Sr2HSN, polymorph S2

The nominal charges in Sr2HSN are Sr +2, H +1, S -2 and N -3.

Inelastic neutron scattering of polymorph S2: peaks of a powder's coherent one-phonon spectrum at 20 K, from the learned potential's phonons, averaged over Q from 2 to 10 1/Å
A peak is a bin, 1.30 meV wide, that stands over three combined standard errors above the dip between it and any higher one. The search starts after the first bin that lies wholly above 0.1 THz, and at most the ten highest are listed.
| Energy (meV) | THz | S (fm² per meV and atom) | Standard error of S over ten batches of directions |
| --- | --- | --- | --- |
| 11.0 | 2.67 | 0.1818 | ±0.0033 |
| 18.8 | 4.55 | 0.0781 | ±0.0020 |
| 25.3 | 6.11 | 0.0554 | ±0.0010 |
| 29.2 | 7.05 | 0.0899 | ±0.0016 |
| 33.1 | 8.00 | 0.2655 | ±0.0051 |
| 38.3 | 9.25 | 0.2347 | ±0.0035 |
| 44.7 | 10.82 | 0.1023 | ±0.0034 |
| 73.3 | 17.72 | 0.0735 | ±0.0022 |
| 78.5 | 18.97 | 0.1120 | ±0.0016 |
| 406.5 | 98.29 | 0.0617 | ±0.0012 |

Limits and warnings
The bars cover the sampling alone. Incoherent scattering, absorption, scattering by several phonons and the modes' widths are left out, as is which Q and E an instrument can reach.
In S2 52% of the rms force at 100 K isn't harmonic, so its values at that temperature and above are rough.
No separate long-range electric term is added to the phonons, so the splitting of longitudinal from transverse optical modes is missing at Γ and rough near it.
Ordinary hydrogen scatters mostly incoherently, so a measured spectrum would follow its own motion instead.

Wall time and hardware
The phonons, the pair distributions and the neutron spectra together, in the learned potential, for S2 (30 atoms in the cell): 16 s on one H100 and 20 CPU cores, both shared with up to five other calculations.
